# Charges and bonding: Sr3Y13Al4, polymorph S14

Calculated with VASP (r²SCAN+rVV10 and r²SCAN).

Sr3Y13Al4 is treated as an alloy, with no charges.

Charges and bonding of Sr3Y13Al4 in polymorph S14
Structure: S14 (Cm), 20 atoms
Method: Bader basins of the density in r²SCAN with rVV10, by critic2

Bader charges (e) and basin volumes (Å³), as each element's mean (± is the change with lighter settings, and at least 0.01)
Sr: +0.67 ± 0.01, volume 33.9, sites from +0.56 to +0.74
Y: +0.58 ± 0.01, volume 29.3, sites from -0.64 to +0.99
Al: -2.23 ± 0.01, volume 39.0, sites from -2.28 to -2.20
Away from the nuclei: 0.032 electrons per atom

Hirshfeld charges (e), as each element's mean
Sr +0.02, Y +0.05, Al -0.17

Least density on the line between neighbours (e/Å³), as a mean, with their mean distance and the ELF there
Y–Al: 0.15 at 3.14 Å, ELF 0.22
Y–Y: 0.09 at 3.66 Å, ELF 0.23
Sr–Y: 0.06 at 4.01 Å, ELF 0.22
Sr–Sr: 0.05 at 4.02 Å, ELF 0.19
Only the outer shell of Al counts in this ELF, which raises it beside that element even where a bond is ionic. A high value there doesn't show covalent bonding.

Range of the smooth density's electrostatic energy at the nuclei, among each element's sites (eV; not core levels: no exchange, correlation or one-centre terms)
Sr 0.37, Y 0.76, Al 0.37

Wall time and hardware
Rough PBE steps, only to start the orbitals (for the charges), in VASP at 600 eV, 20 atoms of S14 (Cm), 46 k-points, 112 bands: 623 s on 16 CPU cores (AMD EPYC)
r²SCAN+rVV10, self-consistent (for the charges), in VASP at 600 eV, 20 atoms of S14 (Cm), 46 k-points, 112 bands: 4094 s on 16 CPU cores (AMD EPYC)
r²SCAN+rVV10, ELF of converged orbitals (for the charges), in VASP at 600 eV, 20 atoms of S14 (Cm), 46 k-points, 112 bands: 18 s on 16 CPU cores (AMD EPYC)
Rough PBE steps, only to start the orbitals (for the charges' error bars; the 2 starts that it took to settle the electrons), in VASP at 500 eV, 20 atoms of S14 (Cm), 14 k-points, 111 bands: 178 s on 16 CPU cores (AMD EPYC)
r²SCAN, self-consistent (for the charges' error bars; the 2 passes that it took to settle the electrons), in VASP at 500 eV, 20 atoms of S14 (Cm), 14 k-points, 111 bands: 1479 s on 16 CPU cores (AMD EPYC)
Bader basins in critic2, 20 atoms of S14 (Cm), grid 64×120×480: 10.7 s with 16 CPU threads (AMD EPYC)
Hirshfeld charges in critic2, 20 atoms of S14 (Cm), grid 64×120×480: 24.2 s with 16 CPU threads (AMD EPYC)
